# A search for the whole electrode reaction for F2-1: Al3Co2Cu9B2P2Cl36

Its self-consistent runs, the preliminary ones and those for corrections included. Energies and band edges depend on the cutoff and k-points, and different programs and functionals share no zero
| Program | Functional | Cutoff (eV) | Cell | Å³/atom | k-points | Energy (eV) | Pressure (GPa) | Largest force (eV/Å) |
| --- | --- | --- | --- | --- | --- | --- | --- | --- |
| VASP | r2scan+rvv10 (spin) | 500 | Al2Cl6 | 23.425 | 10 | −62.46462 |  | 0.0332 |
| VASP | r2scan+rvv10 | 600 | Al2Cl6 | 21.958 | 10 | −62.51105 | 0.024 | 0.0034 |
| VASP | r2scan+rvv10 | 600 | Al2Cl6 | 21.958 | 39 | −62.51158 | 0.113 | 0.0038 |
| VASP | r2scan+rvv10 (spin) | 500 | B2Cl6 | 28.130 | 6 | −58.25734 |  | 0.0091 |
| VASP | r2scan+rvv10 | 600 | B2Cl6 | 24.789 | 6 | −58.33755 | 0.000 | 0.0007 |
| VASP | r2scan+rvv10 | 600 | B2Cl6 | 24.740 | 6 | −58.33757 | 0.004 | 0.0013 |
| VASP | r2scan+rvv10 | 600 | B2Cl6 | 24.740 | 15 | −58.33772 | 0.084 | 0.0009 |
| VASP | r2scan+rvv10 (spin) | 500 | Co1Cl2 | 23.249 | 10 | −28.51594 |  | 0.0247 |
| VASP | r2scan+rvv10 (spin) | 600 | Co1Cl2 | 20.544 | 8 | −28.60235 | 0.003 | 0.0051 |
| VASP | r2scan+rvv10 (spin) | 600 | Co1Cl2 | 20.480 | 8 | −28.60209 | 0.221 | 0.0023 |
| VASP | r2scan+rvv10 | 500 | Co1Cl2 | 20.480 | 10 | −27.00947 |  | 0.7669 |
| VASP | r2scan+rvv10 (spin) | 500 | Co1Cl2 | 20.480 | 10 | −28.55982 |  | 0.0019 |
| VASP | r2scan+rvv10 (spin) | 500 | Co2Cl4 | 20.480 | 13 | −57.09522 |  | 0.0163 |
| VASP | r2scan+rvv10 (spin) | 500 | Co2Cl4 | 20.480 | 8 | −57.12413 |  | 0.0072 |
| VASP | r2scan+rvv10 (spin) | 500 | Co1Cl2 | 20.480 | 16 | −28.55935 |  | 0.0022 |
| VASP | r2scan+rvv10 (spin) | 500 | Co2Cl4 | 20.480 | 21 | −57.09780 |  | 0.0147 |
| VASP | r2scan+rvv10 (spin) | 500 | Co1Cl2 | 20.480 | 20 | −28.55966 |  | 0.0020 |
| VASP | r2scan+rvv10 (spin) | 600 | Co2Cl4 | 20.480 | 21 | −57.20838 | 0.011 | 0.0030 |
| VASP | r2scan+rvv10 (spin) | 500 | Co1Cl2 | 23.249 | 35 | −28.51585 |  | 0.0248 |
| VASP | r2scan+rvv10 (spin) | 500 | Co2Cl4 | 23.249 | 46 | −57.00877 |  | 0.0077 |
| VASP | r2scan+rvv10 (spin) | 500 | Cl4Cu3 | 20.841 | 8 | −59.62369 |  | 0.0148 |
| VASP | r2scan+rvv10 | 600 | Cl4Cu3 | 20.216 | 12 | −59.58396 | 0.021 | 0.0034 |
| VASP | r2scan+rvv10 (spin) | 500 | Cl4Cu3 | 20.216 | 18 | −59.60945 |  | 0.0203 |
| VASP | r2scan+rvv10 | 500 | Cl4Cu3 | 20.216 | 18 | −59.59877 |  | 0.0188 |
| VASP | r2scan+rvv10 (spin) | 500 | Cl4Cu3 | 20.216 | 18 | −59.60946 |  | 0.0211 |
| VASP | r2scan+rvv10 (spin) | 500 | Cl4Cu3 | 20.216 | 21 | −59.60945 |  | 0.0204 |
| VASP | r2scan+rvv10 (spin) | 600 | Cl4Cu3 | 20.216 | 48 | −59.61349 | 0.201 | 0.0224 |
| VASP | r2scan+rvv10 (spin) | 500 | Co4P12 | 14.173 | 4 | −170.31351 |  | 0.0620 |
| VASP | r2scan+rvv10 | 600 | Co4P12 | 14.105 | 7 | −170.51046 | 0.057 | 0.0059 |
| VASP | r2scan+rvv10 (spin) | 500 | Co4P12 | 14.105 | 11 | −170.32526 |  | 0.0433 |
| VASP | r2scan+rvv10 | 500 | Co4P12 | 14.105 | 11 | −170.32527 |  | 0.0442 |
| VASP | r2scan+rvv10 | 600 | Co4P12 | 14.105 | 18 | −170.50248 | 0.113 | 0.0496 |
| VASP | r2scan+rvv10 (spin) | 500 | B4P4Cl24 | 30.763 | 5 | −234.55466 |  | 0.1595 |
| VASP | r2scan+rvv10 | 600 | B4P4Cl24 | 24.791 | 3 | −235.38449 | −0.051 | 0.0066 |
| VASP | r2scan+rvv10 | 600 | B4P4Cl24 | 24.608 | 3 | −235.38506 | 0.011 | 0.0010 |
| VASP | r2scan+rvv10 | 600 | B4P4Cl24 | 24.608 | 10 | −235.38789 | 0.088 | 0.0018 |
| VASP | r2scan+rvv10 (spin) | 500 | Al1Co1 | 11.205 | 19 | −21.62048 |  | 0.0000 |
| VASP | r2scan+rvv10 (spin) | 600 | Al1Co1 | 11.154 | 44 | −21.65245 | −0.348 | 0.0000 |
| VASP | r2scan+rvv10 (spin) | 600 | Al1Co1 | 11.154 | 44 | −21.65240 | −0.035 | 0.0000 |
| VASP | r2scan+rvv10 | 500 | Al1Co1 | 11.154 | 85 | −21.61865 |  | 0.0000 |
| VASP | r2scan+rvv10 (spin) | 500 | Al1Co1 | 11.154 | 85 | −21.61949 |  | 0.0000 |
| VASP | r2scan+rvv10 (spin) | 600 | Al1Co1 | 11.154 | 182 | −21.65355 | 0.061 | 0.0000 |
| VASP | r2scan+rvv10 (spin) | 500 | Co4B4 | 7.559 | 20 | −87.21813 |  | 0.1852 |
| VASP | r2scan+rvv10 | 600 | Co4B4 | 7.503 | 30 | −87.39814 | 0.440 | 0.0043 |
| VASP | r2scan+rvv10 (spin) | 500 | Co4B4 | 7.503 | 81 | −87.23172 |  | 0.0263 |
| VASP | r2scan+rvv10 | 500 | Co4B4 | 7.503 | 81 | −87.23172 |  | 0.0264 |
| VASP | r2scan+rvv10 | 600 | Co4B4 | 7.503 | 140 | −87.39813 | 0.473 | 0.0063 |
| VASP | r2scan+rvv10 (spin) | 500 | Li8B7 | 10.120 | 10 | −87.21470 |  | 0.0824 |
| VASP | r2scan+rvv10 | 600 | Li8B7 | 10.092 | 14 | −87.23189 | 0.002 | 0.0067 |
| VASP | r2scan+rvv10 | 600 | Li8B7 | 10.092 | 42 | −87.24188 | −0.116 | 0.0066 |
| VASP | r2scan+rvv10 (spin) | 500 | Li1Cl1 | 16.998 | 10 | −14.03082 |  | 0.0000 |
| VASP | r2scan+rvv10 | 600 | Li1Cl1 | 16.451 | 10 | −14.03993 | −0.006 | 0.0000 |
| VASP | r2scan+rvv10 | 600 | Li1Cl1 | 16.451 | 35 | −14.04104 | 0.012 | 0.0000 |
| VASP | r2scan+rvv10 (spin) | 500 | Li6P2 | 14.714 | 10 | −48.40952 |  | 0.0117 |
| VASP | r2scan+rvv10 | 600 | Li6P2 | 14.565 | 8 | −48.41711 | 0.006 | 0.0061 |
| VASP | r2scan+rvv10 | 600 | Li6P2 | 14.565 | 24 | −48.44381 | −0.128 | 0.0093 |
| VASP | r2scan+rvv10 (spin) | 500 | Li1Al1Cu6 | 11.886 | 12 | −75.16095 |  | 0.0558 |
| VASP | r2scan+rvv10 | 600 | Li1Al1Cu6 | 11.679 | 15 | −75.05079 | 0.009 | 0.0067 |
| VASP | r2scan+rvv10 (spin) | 500 | Li1Al1Cu6 | 11.679 | 40 | −74.96156 |  | 0.0241 |
| VASP | r2scan+rvv10 | 500 | Li1Al1Cu6 | 11.679 | 40 | −74.96156 |  | 0.0248 |
| VASP | r2scan+rvv10 | 600 | Li1Al1Cu6 | 11.679 | 60 | −74.93246 | 0.196 | 0.0197 |
| VASP | r2scan+rvv10 (spin) | 500 | Cu1 | 11.454 | 20 | −10.59247 |  | 0.0000 |
| VASP | r2scan+rvv10 | 600 | Cu1 | 11.268 | 72 | −10.54406 | −0.087 | 0.0000 |
| VASP | r2scan+rvv10 (spin) | 500 | Cu1 | 11.268 | 120 | −10.55269 |  | 0.0000 |
| VASP | r2scan+rvv10 | 500 | Cu1 | 11.268 | 120 | −10.55269 |  | 0.0000 |
| VASP | r2scan+rvv10 | 600 | Cu1 | 11.268 | 286 | −10.54507 | 0.047 | 0.0000 |
